# Optical properties: Si3SnHgSe9, polymorph F2

The nominal charges in Si3SnHgSe9 are Si +4, Sn +4, Hg +2 and Se -2.

Optical properties of Si3SnHgSe9 in polymorph F2
Structure: F2-1 (P1), 28 atoms, standing for 92% of the weight at 300 K
That share includes any other orderings that were assigned to it
Method: independent electrons in r²SCAN+rVV10, shifted by 0.53 eV to HSE06's gap
Left out: excitons, local fields (not in the ±; a field response has them), transitions that need a phonon, spin–orbit coupling in the spectrum, bands over 23 eV up
Not converged: absorption just above the edge, and so its onset and a film's efficiency


VASP, diagonal of the static dielectric tensor before the shift (principal values and birefringence use the whole tensor)
     E(ev)        X           Y           Z
    0.000000    7.695173    7.499841    7.182021

VASP, HSE06's levels at the band edges (eV)
 k-point     1 :       0.0000    0.0000    0.0000
  band No.  band energies     occupation
     99       1.9339      2.00000
    100       1.9486      2.00000
    101       3.9795      0.00000
    102       4.4810      0.00000

Direct transitions in r²SCAN+rVV10, with oscillator strengths f along x, y, z
lowest: 1.515 eV at Γ, (Se p 89%) → (Se p 53%, Sn s 19% and Se s 17%), f = 0.0438, 0.0002, 0.0029
lowest with f ≥ 0.05: 1.524 eV at Γ, (Se p 90%) → (Se p 53%, Sn s 19% and Se s 17%), f = 0.2264, 0.2806, 0.3311

First and highest prominent peaks of the mean ε₂ below 12 eV
6.38 eV: 8.53, Se p → Se p 31% and Se p → Si p 14%

Highest prominent peak of the loss function below 23 eV
19.4 eV: 2.80

Colour of daylight after 10 µm (CIELAB)
after the shift: L* 46, a* 83, b* 79
with no shift: L* 0, a* 0, b* 0

Values (± is the change between k-meshes, and at least the last digit)
Gap in r²SCAN+rVV10 (eV): 1.50
Gap in HSE06 (eV): 2.03 ± 0.01
Least direct gap after the shift (eV): 2.04 ± 0.01
Gap in HSE06 with r²SCAN's spin–orbit change (eV): 2.01 ± 0.01
Mean electronic permittivity after the shift: 6.81 ± 0.01
Most that the missing bands could add to it, by the sum rule: 0.15
Mean permittivity with no shift: 7.46
Mean index at 1064 nm: 2.677 ± 0.003
Birefringence at 1064 nm without local fields: 0.129 ± 0.006
Energy at which absorption first reaches 1 per µm (eV): 2.29 ± 0.03
Absorption 0.5 eV above the least direct gap (1/µm): 3.7 ± 0.4
Ideal solar efficiency of a 500 nm film (%): 15.7 ± 0.8
Solar limit of a perfect absorber with the same gap (%): 22.2 ± 0.2

Wall time and hardware
Rough PBE steps, only to start the orbitals (for the spectrum), in VASP at 600 eV, 28 atoms of F2-1 (P1), 5 k-points, 128 bands: 95 s on 16 CPU cores (AMD EPYC)
r²SCAN+rVV10, self-consistent (for the spectrum), in VASP at 600 eV, 28 atoms of F2-1 (P1), 5 k-points, 128 bands: 179 s on 16 CPU cores (AMD EPYC)
r²SCAN+rVV10, dielectric function at the held density (for the spectrum), in VASP at 600 eV, 28 atoms of F2-1 (P1), 13 k-points, 320 bands: 604 s on 16 CPU cores (AMD EPYC)
r²SCAN+rVV10, dielectric function at the held density (for the spectrum), in VASP at 600 eV, 28 atoms of F2-1 (P1), 49 k-points, 320 bands: 2514 s on 16 CPU cores (AMD EPYC)
r²SCAN+rVV10, dipoles at single k-points at the held density (for the spectrum), in VASP at 600 eV, 28 atoms of F2-1 (P1), 2 k-points, 144 bands: 98 s on 16 CPU cores (AMD EPYC)
Rough PBE steps, only to start the orbitals (for HSE06's gap), in VASP at 500 eV, 28 atoms of F2-1 (P1), 5 k-points, 126 bands: 56 s on 16 CPU cores (AMD EPYC)
r²SCAN, self-consistent (for HSE06's gap), in VASP at 500 eV, 28 atoms of F2-1 (P1), 5 k-points, 126 bands: 109 s on 16 CPU cores (AMD EPYC)
r²SCAN, continued with the band edges' points (for HSE06's gap), in VASP at 500 eV, 28 atoms of F2-1 (P1), 5 k-points, 128 bands: 82 s on 16 CPU cores (AMD EPYC)
HSE06, self-consistent from converged r²SCAN orbitals (for HSE06's gap), in VASP at 500 eV, 28 atoms of F2-1 (P1), 5 k-points, 128 bands: 1223 s on 16 CPU cores (AMD EPYC)
Rough PBE steps, only to start the orbitals (for the error bar of HSE06's gap), in VASP at 500 eV, 28 atoms of F2-1 (P1), 4 k-points, 126 bands: 26 s on 16 CPU cores (AMD EPYC)
r²SCAN, self-consistent (for the error bar of HSE06's gap), in VASP at 500 eV, 28 atoms of F2-1 (P1), 4 k-points, 126 bands: 43 s on 16 CPU cores (AMD EPYC)
r²SCAN, continued with the band edges' points (for the error bar of HSE06's gap), in VASP at 500 eV, 28 atoms of F2-1 (P1), 4 k-points, 126 bands: 53 s on 16 CPU cores (AMD EPYC)
HSE06, self-consistent from converged r²SCAN orbitals (for the error bar of HSE06's gap), in VASP at 500 eV, 28 atoms of F2-1 (P1), 4 k-points, 120 bands: 279 s on 16 CPU cores (AMD EPYC)
Rough PBE steps, only to start the orbitals (for the spin–orbit change), in VASP at 500 eV, 28 atoms of F2-1 (P1), 4 k-points, 126 bands: 31 s on 16 CPU cores (AMD EPYC)
r²SCAN, self-consistent (for the spin–orbit change), in VASP at 500 eV, 28 atoms of F2-1 (P1), 4 k-points, 126 bands: 47 s on 16 CPU cores (AMD EPYC)
r²SCAN, continued with the band edges' points (for the spin–orbit change), in VASP at 500 eV, 28 atoms of F2-1 (P1), 4 k-points, 126 bands: 56 s on 16 CPU cores (AMD EPYC)
Rough PBE steps, only to start the orbitals of spinors (for the spin–orbit change), in VASP at 500 eV, 28 atoms of F2-1 (P1), 4 k-points, 252 bands: 144 s on 16 CPU cores (AMD EPYC)
r²SCAN with spin–orbit coupling, self-consistent (for the spin–orbit change), in VASP at 500 eV, 28 atoms of F2-1 (P1), 4 k-points, 252 bands: 311 s on 16 CPU cores (AMD EPYC)
r²SCAN with spin–orbit coupling, continued with the band edges' points (for the spin–orbit change), in VASP at 500 eV, 28 atoms of F2-1 (P1), 4 k-points, 252 bands: 216 s on 16 CPU cores (AMD EPYC)

Further known sources of error: the limited number of empty bands.
